# The study of a defect in HSE06 for S2: CaAlSClO

Its self-consistent runs, the preliminary ones and those for corrections included. Energies and band edges depend on the cutoff and k-points, and different programs and functionals share no zero. A gap that is reported also takes in k-points off these meshes
| Program | Functional | Cutoff (eV) | Cell | Å³/atom | k-points | Energy (eV) | Band edges on its mesh (eV) | Pressure (GPa) | Largest force (eV/Å) |
| --- | --- | --- | --- | --- | --- | --- | --- | --- | --- |
| Our DFT code | r2scan+rvv10 | 500 | Ca12Al12O12S12Cl12 | 20.964 | 7 | −59130.44372 | 4.2506 7.7916 | 0.096 | 0.0579 |
| Our DFT code | r2scan+rvv10 | 500 | Ca12Al12O12S12Cl12 | 20.983 | 7 | −59130.44545 | 4.2459 7.7787 | −0.001 | 0.0096 |
| Our DFT code | r2scan+rvv10 | 500 | Ca12Al12O12S12Cl12 | 20.983 | 19 | −59130.44678 | 4.2373 7.7787 | −0.002 | 0.0096 |
| Our DFT code | r2scan (the frozen core as stored) | 500 | Ca12Al12O12S12Cl12 | 20.983 | 7 | −59162.44523 | 4.2551 7.8439 | 0.517 | 0.0535 |
| Our DFT code | r2scan (the frozen core as stored) | 500 | Ca12Al12O12S12Cl12 | 20.983 | 19 | −59162.44647 | 4.2469 7.8439 | 0.517 | 0.0535 |
| Our DFT code | r2scan (the frozen core as stored) | 500 | Ca12Al12O12S12Cl12 | 20.983 | 19 | −59162.44647 | 4.2469 7.8439 |  |  |
| Our DFT code | hse06 (the frozen core as stored) | 500 | Ca12Al12O12S12Cl12 | 20.983 | 3 | −58978.84908 | 3.8083 7.9769 |  |  |
| Our DFT code | r2scan (the frozen core as stored) | 500 | Ca12Al12O12S12Cl12 | 20.983 | 10 | −59162.44644 | 4.2550 7.8439 | 0.517 | 0.0535 |
| VASP | r2scan | 420 | Ca12Al12O12S12Cl12 | 20.983 | 10 | −559.68168 |  | 0.163 | 0.0755 |
| VASP | r2scan+rvv10 | 420 | Ca12Al12O12S12Cl12 | 20.983 | 10 | −548.68193 |  | −0.448 | 0.0580 |
| Our DFT code | r2scan | 500 | Ca12Al12O12S12Cl12 | 20.983 | 7 | −59162.47440 | 4.2607 7.8544 | 0.638 | 0.0295 |
| Our DFT code | r2scan | 500 | Ca12Al12O12S12Cl12 | 20.983 | 19 | −59162.47564 | 4.2525 7.8544 | 0.637 | 0.0295 |
| Our DFT code | r2scan | 500 | Ca12Al12O12S12Cl12 | 20.983 | 7 | −59162.47440 | 4.2607 7.8544 |  |  |

Its other runs
| Program | Run | Functional | Cutoff or basis | Atoms | k-mesh | Charge | Energy (eV) | Levels round the gap (eV) |
| --- | --- | --- | --- | --- | --- | --- | --- | --- |
| VASP | supercell | pbesol | 300 eV | 120 | one point |  | −702.78741 | 2.550 2.573 5.771 6.117 |
| VASP | supercell | pbesol | 300 eV | 120 | one point | -1 | −696.25153 | 2.572 2.639 5.698 6.050 |
| VASP | supercell | pbesol | 300 eV | 120 | one point | -1 | −696.12219 | 2.629 2.834 5.731 6.046 |
| VASP | supercell | pbesol | 300 eV | 120 | one point | -1 | −696.19229 | 2.633 2.787 5.736 6.048 |
| VASP | supercell | pbesol | 300 eV | 120 | one point | +1 | −701.23905 | 2.397 2.418 2.432 5.681 |
| VASP | supercell | pbesol | 300 eV | 120 | one point | +1 | −701.24424 | 2.396 2.415 2.434 5.679 |
| VASP | supercell | pbesol | 300 eV | 120 | one point | +1 | −701.54918 | 2.664 2.793 3.701 5.551 |
| VASP | supercell | pbesol | 300 eV | 120 | one point | +3 | −707.83482 | 2.552 2.639 4.159 4.636 |
| VASP | supercell | pbesol | 300 eV | 120 | one point | +3 | −707.49402 | 2.535 2.657 3.753 4.395 |
| VASP | supercell | pbesol | 300 eV | 120 | one point | +3 | −705.87188 | 2.507 2.600 3.969 4.391 |
| VASP | supercell | pbesol | 300 eV | 120 | one point | +1 | −701.96026 | 2.535 2.591 4.269 5.602 |
| VASP | supercell | pbesol | 300 eV | 120 | one point |  | −698.88169 | 2.480 2.493 5.693 6.069; 2.483 2.514 2.728 5.699 |
| VASP | supercell | pbesol | 300 eV | 120 | one point |  | −698.87996 | 2.468 2.502 5.690 6.071; 2.480 2.515 2.734 5.697 |
| VASP | supercell | pbesol | 300 eV | 120 | one point |  | −698.87553 | 2.482 2.496 5.705 6.077; 2.485 2.511 2.680 5.711 |
| VASP | supercell | pbesol | 300 eV | 120 | one point | +2 | −704.66406 | 2.477 2.516 4.340 5.589; 2.483 2.516 2.967 4.340 |
| VASP | supercell | pbesol | 300 eV | 120 | one point | +2 | −704.66340 | 2.466 2.528 4.364 5.587; 2.470 2.527 3.001 4.364 |
| VASP | supercell | pbesol | 300 eV | 120 | one point | +2 | −704.66282 | 2.485 2.526 4.340 5.587; 2.491 2.526 2.971 4.340 |
| VASP | supercell | r2scan+rvv10 | 420 eV | 120 | one point |  | −1097.34571 | 2.285 2.301 6.110 6.300 |
| VASP | supercell | r2scan+rvv10 | 420 eV | 120 | one point | -1 | −1088.07697 | 2.327 2.392 6.032 6.225 |
| VASP | supercell | r2scan+rvv10 | 420 eV | 120 | one point | +1 | −1093.25999 | 2.283 2.342 4.278 5.902 |
| VASP | supercell | r2scan+rvv10 | 420 eV | 120 | one point | +3 | −1098.61704 | 2.266 2.374 4.126 4.677 |
| VASP | supercell | r2scan+rvv10 | 420 eV | 120 | one point |  | −1090.54538 | 2.219 2.231 6.019 6.264; 2.220 2.242 2.805 6.029 |
| VASP | supercell | r2scan+rvv10 | 420 eV | 120 | one point | +2 | −1095.79919 | 2.231 2.261 4.385 5.896; 2.236 2.262 3.070 4.385 |
